# A pull to the peak of the stress for F1-3: KTlV6Ag2Au2O18

Its self-consistent runs, the preliminary ones and those for corrections included. Energies and band edges depend on the cutoff and k-points, and different programs and functionals share no zero. A gap that is reported also takes in k-points off these meshes
| Program | Functional | Cutoff (eV) | Cell | Å³/atom | k-points | Energy (eV) | Band edges on its mesh (eV) | Pressure (GPa) | Largest force (eV/Å) |
| --- | --- | --- | --- | --- | --- | --- | --- | --- | --- |
| Our DFT code | r2scan+rvv10 | 500 | K2Tl2Ag4Au4V12O36 | 13.457 | 8 | −164522.89297 | 7.8683 9.4950 | 0.001 | 0.0038 |
| Our DFT code | r2scan+rvv10 | 500 | K2Tl2Ag4Au4V12O36 | 13.457 | 31 | −164522.89308 | 7.8684 9.5127 | 0.001 | 0.0037 |
| Our DFT code | r2scan+rvv10 | 500 | K2Tl2Ag4Au4V12O36 | 13.516 | 19 | −164522.85900 | 7.7947 9.4273 | −0.670 | 0.0012 |
| Our DFT code | r2scan+rvv10 | 500 | K2Tl2Ag4Au4V12O36 | 13.651 | 19 | −164522.82812 | 7.6209 9.2918 | −1.267 | 0.0023 |
| Our DFT code | r2scan+rvv10 | 500 | K2Tl2Ag4Au4V12O36 | 13.651 | 19 | −164522.81065 | 7.6504 9.2879 | −1.498 | 0.0008 |
| Our DFT code | r2scan+rvv10 | 500 | K2Tl2Ag4Au4V12O36 | 13.515 | 19 | −164522.84363 | 7.7850 9.4277 | −0.733 | 0.0016 |
| Our DFT code | r2scan+rvv10 | 500 | K2Tl2Ag4Au4V12O36 | 13.515 | 19 | −164522.85306 | 7.7791 9.4267 | −0.628 | 0.0020 |
| Our DFT code | r2scan+rvv10 | 500 | K2Tl2Ag4Au4V12O36 | 13.515 | 19 | −164522.84963 | 7.7649 9.4249 | −0.527 | 0.0020 |
| Our DFT code | r2scan+rvv10 | 500 | K2Tl2Ag4Au4V12O36 | 13.473 | 19 | −164522.86164 | 7.8458 9.4714 | −0.410 | 0.0006 |
| Our DFT code | r2scan+rvv10 | 500 | K2Tl2Ag4Au4V12O36 | 13.475 | 19 | −164522.86163 | 7.8424 9.4688 | −0.422 | 0.0010 |
| Our DFT code | r2scan+rvv10 | 500 | K2Tl2Ag4Au4V12O36 | 13.519 | 19 | −164522.38299 | 7.7766 9.3799 | −1.504 | 0.0023 |
| Our DFT code | r2scan+rvv10 | 500 | K2Tl2Ag4Au4V12O36 | 13.563 | 19 | −164522.38524 | 7.7201 9.3333 | −1.751 | 0.0013 |
| Our DFT code | r2scan+rvv10 | 500 | K2Tl2Ag4Au4V12O36 | 13.658 | 19 | −164521.01345 | 7.6095 9.2184 | −2.691 | 0.0034 |
| Our DFT code | r2scan+rvv10 | 500 | K2Tl2Ag4Au4V12O36 | 13.697 | 19 | −164521.01774 | 7.5547 9.1769 | −2.805 | 0.0087 |
| Our DFT code | r2scan+rvv10 | 500 | K2Tl2Ag4Au4V12O36 | 13.807 | 19 | −164519.62460 | 7.4744 9.1126 | 0.904 | 0.0054 |
| Our DFT code | r2scan+rvv10 | 500 | K2Tl2Ag4Au4V12O36 | 14.075 | 19 | −164519.96417 | 7.1283 8.8186 | 0.273 | 0.0095 |
| Our DFT code | r2scan+rvv10 | 500 | K2Tl2Ag4Au4V12O36 | 14.229 | 19 | −164520.12245 | 6.9162 8.6423 | −0.004 | 0.0074 |
| Our DFT code | r2scan+rvv10 | 500 | K2Tl2Ag4Au4V12O36 | 14.394 | 19 | −164520.17430 | 6.7204 8.4607 | −0.297 | 0.0033 |
| Our DFT code | r2scan+rvv10 | 500 | K2Tl2Ag4Au4V12O36 | 14.414 | 19 | −164520.17855 | 6.7036 8.4438 | −0.326 | 0.0120 |
| Our DFT code | r2scan+rvv10 | 500 | K2Tl2Ag4Au4V12O36 | 14.417 | 19 | −164520.17936 | 6.7018 8.4418 | −0.317 | 0.0111 |
| Our DFT code | r2scan+rvv10 | 500 | K2Tl2Ag4Au4V12O36 | 14.413 | 19 | −164520.17962 | 6.7055 8.4437 | −0.298 | 0.0035 |
| Our DFT code | r2scan+rvv10 | 500 | K2Tl2Ag4Au4V12O36 | 14.410 | 19 | −164520.17966 | 6.7078 8.4461 | −0.289 | 0.0108 |
| Our DFT code | r2scan+rvv10 | 500 | K2Tl2Ag4Au4V12O36 | 14.402 | 19 | −164520.17964 | 6.7159 8.4518 | −0.244 | 0.0051 |
| Our DFT code | r2scan+rvv10 | 500 | K2Tl2Ag4Au4V12O36 | 14.410 | 19 | −164520.17974 | 6.7076 8.4450 | −0.283 | 0.0117 |
| Our DFT code | r2scan+rvv10 | 500 | K2Tl2Ag4Au4V12O36 | 14.408 | 19 | −164520.17965 | 6.7102 8.4482 | −0.284 | 0.0056 |
| Our DFT code | r2scan+rvv10 | 500 | K2Tl2Ag4Au4V12O36 | 14.409 | 19 | −164520.17967 | 6.7086 8.4454 | −0.287 | 0.0071 |
| Our DFT code | r2scan+rvv10 | 500 | K2Tl2Ag4Au4V12O36 | 13.633 | 19 | −164521.77408 | 7.6328 9.2503 | −2.471 | 0.0063 |
| Our DFT code | r2scan+rvv10 | 500 | K2Tl2Ag4Au4V12O36 | 13.755 | 19 | −164520.20719 | 7.4478 9.0929 | −2.580 | 0.0034 |
| Our DFT code | r2scan+rvv10 | 500 | K2Tl2Ag4Au4V12O36 | 13.798 | 19 | −164520.21047 | 7.3998 9.0517 | −2.724 | 0.0087 |
| Our DFT code | r2scan+rvv10 | 500 | K2Tl2Ag4Au4V12O36 | 13.666 | 19 | −164521.40787 | 7.5930 9.2170 | −2.667 | 0.0096 |
